# Local structure and the atoms' vibrations: PoGeO3, polymorph S9

The nominal charges in PoGeO3 are Po +2, Ge +4 and O -2.

Local structure and the atoms' vibrations of polymorph S9: near contacts, from PET-MAD's harmonic phonons
| Pair | Contacts in the primitive cell | Mean length (Å) | Static variance (Å²) | Thermal σ² at 20 K (Å²) | At 300 K | Range of lengths (Å) | Range of σ² at 300 K |
| --- | --- | --- | --- | --- | --- | --- | --- |
| Ge–O | 48 | 1.753 | 0.0003 | 0.0018 | 0.0020 | 1.708 to 1.790 | 0.0018 to 0.0023 |
| Po–O | 24 | 2.185 | 0.0104 | 0.0027 | 0.0049 | 2.012 to 2.344 | 0.0024 to 0.0100 |

The atoms' vibrations in S9, where β is the reduced partition function ratio for a nominal isotope one unit heavier than the element's mean mass
| Element | Kinetic energy at 300 K (meV) | Mean force constant (N/m) | 1000 ln β per mass unit at 300 K | At 600 K |
| --- | --- | --- | --- | --- |
| O | 54.94 | 241 | 36.77 | 10.32 |
| Ge | 47.41 | 563 | 4.54 | 1.24 |
| Po | 39.87 | 188 | not calculated | not calculated |

Limits and warnings
The motion is harmonic, so the peaks are symmetric. These values have no error bar of their own. In a shaken cell the potential's harmonic forces are 0.97 times r²SCAN+rVV10's, and σ² goes as the inverse square root of that ratio when cold and as its inverse when hot.
For these phonons DFT's structure of S9 was relaxed afresh in PET-MAD, which changed it by −1.2% in volume and up to 0.59 Å in an atom's place. The phonons are those of the result, which can differ from the search's structure too.
No separate long-range electric term is added to the phonons, so the splitting of longitudinal from transverse optical modes is missing at Γ and rough near it.
No neutron scattering length is tabulated for Po in pymatgen, so no G(r) is given for neutrons.

Potential
The potential here is PET-MAD (pet-mad-s v1.6.0), an open one that learned r²SCAN and covers these elements. It has no spin–orbit coupling, and no bar covers that. Po is given a mass of 208.98, and the heat and damage of radioactive decay are left out.

Wall time and hardware
The phonons and the pair distributions, in PET-MAD, for S9 (60 atoms in the cell): 294 s on 60 CPU cores, of which the potential used 20.
